# A search for the first reaction for F1-1: KRb4Mg9Au4H27

Its self-consistent runs, the preliminary ones and those for corrections included. Energies and band edges depend on the cutoff and k-points, and different programs and functionals share no zero
| Program | Functional | Cutoff (eV) | Cell | Å³/atom | k-points | Energy (eV) | Pressure (GPa) | Largest force (eV/Å) |
| --- | --- | --- | --- | --- | --- | --- | --- | --- |
| VASP | r2scan+rvv10 (spin) | 500 | H2 | 11.780 | 30 | −6.81535 |  | 0.0908 |
| VASP | r2scan+rvv10 | 600 | H2 | 12.342 | 18 | −6.82594 | −0.005 | 0.0026 |
| VASP | r2scan+rvv10 | 600 | H2 | 92.853 | 18 | −6.81724 | 0.263 | 0.1970 |
| VASP | r2scan+rvv10 | 600 | H2 | 9.977 | 6 | −6.82717 | 0.030 | 0.0176 |
| VASP | r2scan+rvv10 | 600 | H2 | 13.197 | 22 | −6.82567 | −0.000 | 0.0004 |
| VASP | r2scan+rvv10 | 600 | H2 | 12.290 | 18 | −6.82590 | 0.002 | 0.0013 |
| VASP | r2scan+rvv10 | 600 | H2 | 12.290 | 75 | −6.82583 | −0.182 | 0.0012 |
| VASP | r2scan+rvv10 (spin) | 500 | Mg1Au1 | 17.612 | 14 | −54.60433 |  | 0.0000 |
| VASP | r2scan+rvv10 (spin) | 600 | Mg1Au1 | 17.209 | 28 | −54.67488 | 0.118 | 0.0000 |
| VASP | r2scan+rvv10 (spin) | 500 | Mg1Au1 | 17.209 | 55 | −54.64810 |  | 0.0000 |
| VASP | r2scan+rvv10 | 500 | Mg1Au1 | 17.209 | 55 | −54.64810 |  | 0.0000 |
| VASP | r2scan+rvv10 | 600 | Mg1Au1 | 17.209 | 140 | −54.65302 | −0.029 | 0.0000 |
| VASP | r2scan+rvv10 (spin) | 500 | K1Mg1H3 | 12.686 | 10 | −24.31596 |  | 0.0000 |
| VASP | r2scan+rvv10 | 600 | K1Mg1H3 | 12.540 | 8 | −24.32806 | −0.004 | 0.0000 |
| VASP | r2scan+rvv10 | 600 | K1Mg1H3 | 12.540 | 28 | −24.33015 | −0.107 | 0.0000 |
| VASP | r2scan+rvv10 (spin) | 500 | Rb6Mg6H18 | 14.279 | 6 | −191.49130 |  | 0.0812 |
| VASP | r2scan+rvv10 | 600 | Rb6Mg6H18 | 14.048 | 6 | −191.57489 | −0.003 | 0.0031 |
| VASP | r2scan+rvv10 | 600 | Rb6Mg6H18 | 14.048 | 10 | −191.57690 | −0.068 | 0.0026 |
| VASP | r2scan+rvv10 | 600 | C1O2 | 650.000 | 1 | −25.19194 | −0.000 | 0.0065 |
| VASP | r2scan+rvv10 | 600 | C1O2 | 650.000 | 1 | −25.19194 | −0.000 | 0.0066 |
| VASP | r2scan+rvv10 (spin) | 500 | C4O8 | 17.268 | 4 | −101.83379 |  | 0.3835 |
| VASP | r2scan+rvv10 | 600 | C4O8 | 13.412 | 4 | −102.13508 | −0.073 | 0.0234 |
| VASP | r2scan+rvv10 | 600 | C4O8 | 13.446 | 4 | −102.13466 | −0.009 | 0.0006 |
| VASP | r2scan+rvv10 | 600 | C4O8 | 13.446 | 15 | −102.13500 | −0.185 | 0.0004 |
| VASP | r2scan+rvv10 (spin) | 500 | C4O8 | 14.733 | 6 | −102.00402 |  | 0.3249 |
| VASP | r2scan+rvv10 | 600 | C4O8 | 13.441 | 4 | −102.13432 | −0.039 | 0.0099 |
| VASP | r2scan+rvv10 | 600 | C4O8 | 13.441 | 15 | −102.13514 | −0.208 | 0.0097 |
| VASP | r2scan+rvv10 (spin) | 500 | C2O4 | 14.759 | 18 | −50.96311 |  | 0.3321 |
| VASP | r2scan+rvv10 | 600 | C2O4 | 13.429 | 15 | −51.01568 | −0.078 | 0.0307 |
| VASP | r2scan+rvv10 | 600 | C2O4 | 13.429 | 60 | −51.01582 | −0.233 | 0.0301 |
| VASP | r2scan+rvv10 (spin) | 500 | H4C1 | 12.185 | 10 | −24.72815 |  | 0.0042 |
| VASP | r2scan+rvv10 | 600 | H4C1 | 9.029 | 8 | −24.77863 | 0.010 | 0.0042 |
| VASP | r2scan+rvv10 | 600 | H4C1 | 8.974 | 8 | −24.77878 | −0.002 | 0.0001 |
| VASP | r2scan+rvv10 | 600 | H4C1 | 8.974 | 29 | −24.77927 | −0.202 | 0.0008 |
| VASP | r2scan+rvv10 (spin) | 500 | Mg1O1 | 9.263 | 16 | −15.89598 |  | 0.0000 |
| VASP | r2scan+rvv10 | 600 | Mg1O1 | 9.173 | 16 | −15.89379 | 0.041 | 0.0000 |
| VASP | r2scan+rvv10 | 600 | Mg1O1 | 9.173 | 47 | −15.89402 | 0.042 | 0.0000 |
| VASP | r2scan+rvv10 (spin) | 500 | Au2H6Rb2 | 15.483 | 6 | −153.40250 |  | 0.0421 |
| VASP | r2scan+rvv10 | 600 | Au2H6Rb2 | 15.534 | 6 | −153.42998 | −0.019 | 0.0044 |
| VASP | r2scan+rvv10 | 600 | Au2H6Rb2 | 15.534 | 18 | −153.42790 | −0.059 | 0.0030 |
| VASP | r2scan+rvv10 (spin) | 500 | Mg2Au3 | 17.647 | 12 | −158.83455 |  | 0.0941 |
| VASP | r2scan+rvv10 | 600 | Mg2Au3 | 17.194 | 18 | −158.94486 | −0.012 | 0.0041 |
| VASP | r2scan+rvv10 (spin) | 500 | Mg2Au3 | 17.194 | 48 | −158.93545 |  | 0.0472 |
| VASP | r2scan+rvv10 | 500 | Mg2Au3 | 17.194 | 48 | −158.93545 |  | 0.0472 |
| VASP | r2scan+rvv10 | 600 | Mg2Au3 | 17.194 | 65 | −158.93924 | 0.169 | 0.0684 |
| VASP | r2scan+rvv10 (spin) | 500 | Rb2Au2H4 | 18.648 | 9 | −146.55011 |  | 0.0004 |
| VASP | r2scan+rvv10 | 600 | Rb2Au2H4 | 18.612 | 6 | −146.59850 | −0.007 | 0.0003 |
| VASP | r2scan+rvv10 | 600 | Rb2Au2H4 | 18.612 | 18 | −146.59866 | −0.046 | 0.0008 |
| VASP | r2scan+rvv10 | 600 | C1H4 | 390.000 | 1 | −24.65855 | −0.006 | 0.0013 |
| VASP | r2scan+rvv10 | 600 | C1H4 | 390.000 | 1 | −24.65856 | −0.006 | 0.0012 |
